# Phonons of Y2Ti3H12 in DFT: Y2Ti3Pb3H30

Calculated with VASP (r²SCAN+rVV10) and phonopy.

## The displacements

| Run | Atom | Displacement (Å) | Energy above the undisplaced cell (meV) | Restoring force over displacement (eV/Å²) | Electronic steps |
| --- | --- | --- | --- | --- | --- |
| 1 | H 1 | 0.0155 0.0066 −0.0107 | 1.03 | 4.507 | 14 |
| 2 | H 1 | 0.0155 0.0066 0.0107 | 1.38 | 5.986 | 14 |
| 3 | H 1 | 0.0045 −0.0172 −0.0093 | 0.90 | 4.145 | 16 |
| 4 | H 11 | 0.0155 0.0066 −0.0107 | 1.31 | 5.739 | 14 |
| 5 | H 11 | 0.0045 −0.0172 −0.0093 | 1.07 | 4.604 | 14 |
| 6 | H 21 | 0.0155 0.0066 −0.0107 | 1.10 | 5.032 | 14 |
| 7 | H 21 | 0.0155 0.0066 0.0107 | 0.86 | 3.753 | 14 |
| 8 | H 21 | 0.0045 −0.0172 −0.0093 | 1.15 | 5.319 | 14 |
| 9 | H 31 | 0.0155 0.0066 −0.0107 | 0.90 | 3.912 | 16 |
| 10 | H 31 | 0.0045 −0.0172 −0.0093 | 0.74 | 3.217 | 15 |
| 11 | Ti 61 | 0.0155 0.0066 −0.0107 | 4.15 | 18.849 | 14 |
| 12 | Ti 61 | 0.0045 −0.0172 −0.0093 | 3.47 | 17.080 | 14 |
| 13 | Ti 71 | 0.0155 0.0066 −0.0107 | 2.49 | 11.841 | 13 |
| 14 | Ti 71 | 0.0045 −0.0172 −0.0093 | 2.22 | 10.463 | 14 |
| 15 | Y 76 | 0.0155 0.0066 −0.0107 | 1.18 | 6.991 | 15 |
| 16 | Y 76 | 0.0045 −0.0172 −0.0093 | 1.43 | 7.638 | 14 |
| 17 | H 1 | −0.0155 −0.0066 0.0107 | 0.96 | 4.223 | 14 |
| 18 | H 1 | −0.0155 −0.0066 −0.0107 | 1.34 | 6.455 | 14 |
| 19 | H 1 | −0.0045 0.0172 0.0093 | 0.99 | 4.191 | 14 |
| 20 | H 11 | −0.0155 −0.0066 0.0107 | 1.22 | 5.720 | 14 |
| 21 | H 11 | −0.0045 0.0172 0.0093 | 0.98 | 4.464 | 15 |
| 22 | H 21 | −0.0155 −0.0066 0.0107 | 1.14 | 4.970 | 14 |
| 23 | H 21 | −0.0155 −0.0066 −0.0107 | 0.87 | 3.709 | 14 |
| 24 | H 21 | −0.0045 0.0172 0.0093 | 1.19 | 5.172 | 15 |
| 25 | H 31 | −0.0155 −0.0066 0.0107 | 0.89 | 3.869 | 14 |
| 26 | H 31 | −0.0045 0.0172 0.0093 | 0.76 | 3.043 | 14 |
| 27 | Ti 61 | −0.0155 −0.0066 0.0107 | 3.62 | 18.788 | 15 |
| 28 | Ti 61 | −0.0045 0.0172 0.0093 | 3.51 | 16.551 | 14 |
| 29 | Y 76 | −0.0155 −0.0066 0.0107 | 1.83 | 6.991 | 14 |
| 30 | Y 76 | −0.0045 0.0172 0.0093 | 1.81 | 7.452 | 15 |
| 31 | Ti 71 | −0.0155 −0.0066 0.0107 | 2.49 | 11.831 | 14 |
| 32 | Ti 71 | −0.0045 0.0172 0.0093 | 2.22 | 10.474 | 14 |

## The run that the report quotes

```
DAV:   9    -0.678547849689E+03    0.74474E-03   -0.61789E-03 22576   0.697E-01    0.199E-01
DAV:  10    -0.678547796816E+03    0.52873E-04   -0.23661E-03 24232   0.319E-01    0.995E-02
DAV:  11    -0.678547720893E+03    0.75923E-04   -0.61480E-04 23240   0.197E-01    0.468E-02
DAV:  12    -0.678547746981E+03   -0.26088E-04   -0.24899E-04 23088   0.798E-02    0.293E-02
DAV:  13    -0.678547754245E+03   -0.72637E-05   -0.52788E-05 20896   0.442E-02    0.212E-02
DAV:  14    -0.678547758972E+03   -0.47270E-05   -0.16454E-05 15072   0.283E-02    0.716E-03
DAV:  15    -0.678547759803E+03   -0.83156E-06   -0.40811E-06 12632   0.230E-02
   1 F= -.67854776E+03 E0= -.67850864E+03  d E =-.782418E-01
```

```
  FREE ENERGIE OF THE ION-ELECTRON SYSTEM (eV)
  ---------------------------------------------------
  free  energy   TOTEN  =      -678.54775980 eV

  energy  without entropy=     -678.46951800  energy(sigma->0) =     -678.50863890
 POSITION                                       TOTAL-FORCE (eV/Angst)
 -----------------------------------------------------------------------------------
      8.27837      1.90685      1.24957        -0.026648     -0.015190     -0.006328
      5.93654     -7.08237     -3.60294        -0.002488     -0.002785      0.000292
     15.30388     -1.08956     -3.60294        -0.000317     -0.003701     -0.001368
     10.62021     -1.08956     -3.60294        -0.000719     -0.003734     -0.001471
      5.93654     -1.08956     -3.60294        -0.001215     -0.004320     -0.002147
      5.77265     -1.90685     -1.24957        -0.000736      0.003837      0.002453
      1.08897     -1.90685     -1.24957         0.000722      0.004088      0.002702
     10.45632      4.08597     -1.24957        -0.000014      0.002846      0.003593
      8.11448     -4.90325     -6.10209         0.000928      0.002485      0.001655
     10.45632     -1.90685     -1.24957         0.000127      0.003996      0.001969
      5.70345      0.00000      0.00000        -0.052800     -0.028700      0.007803
      1.01978     -0.00000      0.00000        -0.006784      0.001610     -0.000518
     12.72896     -2.99641     -4.85252        -0.005221      0.002409     -0.000505
      8.04529     -2.99641     -4.85252        -0.005750      0.000954     -0.000710
     10.38713     -0.00000      0.00000        -0.008356      0.004017     -0.000408
      8.34757      0.00000      0.00000        -0.016867      0.007051      0.008075
      3.66389     -0.00000      0.00000         0.004075     -0.004310     -0.000133
     15.37307     -2.99641     -4.85252         0.004854     -0.000286      0.000026
     10.68940     -2.99641     -4.85252         0.005213     -0.001557     -0.000212
      6.00573     -2.99641     -4.85252         0.005711     -0.002392      0.000025
      5.77265      1.90685      1.24957        -0.049166      0.007212      0.046761
      3.43081     -7.08237     -3.60294         0.000250     -0.003060     -0.000667
     12.79816     -1.08956     -3.60294         0.001933     -0.002637     -0.001715
      8.11449     -1.08956     -3.60294         0.001295     -0.002947     -0.001287
     10.45632      1.90685      1.24957        -0.001913     -0.004356     -0.001274
      8.27837     -1.90685     -1.24957        -0.000807      0.003175      0.000727
      3.59470     -1.90685     -1.24957        -0.001002      0.002782      0.001342
     12.96204      4.08597     -1.24957        -0.002028      0.003688      0.002266
     10.62020     -4.90325     -6.10209        -0.001520     -0.001583      0.002723
      5.93653     -4.90325     -6.10209        -0.000673      0.003038     -0.001166
      9.36735     -2.99641     -3.41515        -0.000221     -0.000346     -0.001164
      4.68367     -2.99641     -3.41515        -0.001148     -0.000143     -0.000106
      7.02551     -0.00000      1.43736        -0.016816     -0.009491      0.022123
      9.36735      2.99641     -3.41515        -0.000431      0.000131     -0.001633
     14.05102     -2.99641     -3.41515        -0.000568     -0.000277     -0.000362
      7.02551     -5.99281     -1.43736        -0.000276     -0.000155     -0.002203
      9.36735     -2.99641     -6.28988         0.000066      0.000589     -0.000209
     11.70918      0.00000     -1.43736         0.000101      0.001468     -0.000335
      7.02551      0.00000     -1.43736        -0.015914     -0.001513      0.013343
      2.34184      0.00000     -1.43736        -0.000310     -0.000017     -0.000416
      8.27837     -4.08597     -1.24957        -0.000188     -0.003495      0.002408
      3.59470     -4.08597     -1.24957         0.000031     -0.003246      0.002060
     12.96204      1.90685     -1.24957         0.001159     -0.003711      0.001350
      8.27837      1.90685     -1.24957        -0.057604     -0.026287      0.056723
      5.93653     -7.08237     -6.10209        -0.001536     -0.002504      0.001620
      8.11449     -4.90325     -3.60294        -0.000027      0.006125     -0.001402
      3.43081     -4.90325     -3.60294        -0.000968      0.003366     -0.002289
     12.79816      1.08956     -3.60294         0.000208      0.003486     -0.001671
      8.11449      1.08956     -3.60294        -0.001146      0.003091     -0.000988
     10.45632      4.08597      1.24957         0.000194      0.003171     -0.005324
      5.77265     -4.08597     -1.24957         0.000798     -0.003083      0.001543
      8.11448     -1.08956     -6.10209        -0.000776     -0.002705     -0.000173
     10.45632      1.90685     -1.24957        -0.002151     -0.004742      0.002864
      5.77265      1.90685     -1.24957        -0.012627     -0.007007      0.008569
     10.45632     -4.08597     -1.24957         0.000074     -0.002930      0.001290
     10.62021     -4.90325     -3.60294        -0.000799      0.002705     -0.002101
      5.93654     -4.90325     -3.60294        -0.000642      0.003469     -0.000173
      8.27837     -1.90685      1.24957        -0.001849      0.003072      0.000690
     10.62021      1.08956     -3.60294        -0.000559      0.003112     -0.001138
      5.93654      1.08956     -3.60294         0.000096      0.003057      0.000044
      7.00998      1.32651      0.01073         0.301330      0.111747     -0.184850
      4.68367     -7.65608     -4.85252        -0.009519      0.002664      0.003573
     14.05102     -1.66327     -4.85252        -0.010872      0.002806      0.003379
      9.36735     -1.66327     -4.85252        -0.012026      0.000555      0.003335
     11.70918      1.33314      0.00000        -0.008350      0.000867      0.003575
      9.36735     -4.32954     -4.85252         0.006956      0.001428      0.012256
      4.68367     -4.32954     -4.85252         0.011738     -0.001936     -0.002274
      7.02551     -1.33314      0.00000         0.016285     -0.031175     -0.014879
      2.34184     -1.33314     -0.00000         0.013280     -0.001508     -0.001703
     11.70918      4.65968     -0.00000         0.004425     -0.005194     -0.003587
      7.02551     -5.99281     -4.85252        -0.019671      0.006163     -0.001828
      9.36735     -2.99641     -0.00000         0.002651     -0.001108     -0.000530
      4.68367     -2.99641      0.00000        -0.000682     -0.005347     -0.001011
      7.02551      0.00000     -4.85252         0.003796     -0.001314      0.003650
      9.36735      2.99641      0.00000        -0.019899     -0.010906     -0.001148
      7.02551     -2.99641     -2.85352         0.001760      0.005768     -0.033058
      2.34184     -2.99641     -2.85352         0.004584      0.002919     -0.035627
     11.70918      2.99641     -2.85352        -0.015494     -0.002987     -0.024225
      7.02551      2.99641     -2.85352         0.007949     -0.003878     -0.025249
     11.70918     -2.99641     -2.85352        -0.000547      0.001612     -0.034120
      7.02551      2.99641      2.85352         0.007133      0.000693      0.037835
      4.68367     -5.99281     -1.99899        -0.000166     -0.001433      0.034214
     14.05102      0.00000     -1.99899        -0.000099     -0.003907      0.036420
      9.36735      0.00000     -1.99899        -0.008120      0.001492      0.040406
      4.68367      0.00000     -1.99899        -0.002695     -0.004838      0.030005
 -----------------------------------------------------------------------------------
    total drift:                               -0.000222     -0.000681     -0.000011
```

## Frequencies at the wave vectors that the supercell holds, in THz

(−0.400, −0.200, −0.200): 3.10 3.67 4.00 4.04 4.30 4.90 5.03 6.27 6.31 6.67 7.07 7.39 7.96 8.29 9.08 23.70 23.82 25.11 25.66 26.70 26.92 27.76 28.80 28.95 30.03 30.05 30.62 30.65 30.90 31.36 31.95 32.25 32.61 32.79 32.85 33.25 34.30 34.37 35.03 36.96 37.54 37.78 37.95 38.41 39.22 39.54 39.84 40.60 40.99 41.30 41.70

(−0.200, 0.400, 0.400): 3.43 3.45 3.69 3.90 4.47 4.80 5.01 6.03 6.04 6.26 6.85 7.20 7.52 8.93 9.47 24.02 24.13 24.31 25.23 26.58 27.47 27.80 28.35 28.63 29.58 29.90 30.32 30.71 31.26 31.49 32.03 32.39 32.66 32.89 33.01 33.52 33.94 34.13 35.13 37.00 37.07 37.82 38.23 38.39 39.05 39.23 40.02 40.41 41.11 41.32 41.85
